# A search for the voltage window for S3: TlPPo3

Its self-consistent runs, the preliminary ones and those for corrections included. Energies and band edges depend on the cutoff and k-points, and different programs and functionals share no zero. More runs aren't shown, and the results use them
| Program | Functional | Cutoff (eV) | Cell | Å³/atom | k-points | Energy (eV) | Pressure (GPa) | Largest force (eV/Å) |
| --- | --- | --- | --- | --- | --- | --- | --- | --- |
| VASP | r2scan+rvv10 (spin) | 500 | Li8P56 | 21.228 | 3 | −541.22919 |  | 0.2058 |
| VASP | r2scan+rvv10 | 600 | Li8P56 | 20.713 | 3 | −541.41767 | 0.004 | 0.0269 |
| VASP | r2scan+rvv10 | 600 | Li8P56 | 20.713 | 5 | −541.45353 | 0.041 | 0.0179 |
| VASP | r2scan+rvv10 (spin) | 500 | Li2P30 | 23.034 | 6 | −276.76386 |  | 0.1345 |
| VASP | r2scan+rvv10 | 600 | Li2P30 | 20.679 | 4 | −277.20307 | −0.033 | 0.0171 |
| VASP | r2scan+rvv10 | 600 | Li2P30 | 20.614 | 4 | −277.20404 | 0.021 | 0.0187 |
| VASP | r2scan+rvv10 | 600 | Li2P30 | 20.614 | 22 | −277.22289 | 0.038 | 0.0191 |
| VASP | r2scan+rvv10 (spin) | 500 | Li4P20 | 19.286 | 8 | −199.42770 |  | 0.1592 |
| VASP | r2scan+rvv10 | 600 | Li4P20 | 18.901 | 5 | −199.60574 | −0.021 | 0.0150 |
| VASP | r2scan+rvv10 | 600 | Li4P20 | 18.901 | 16 | −199.59670 | 0.021 | 0.0216 |
| VASP | r2scan+rvv10 (spin) | 500 | Li3P11 | 20.535 | 9 | −114.15245 |  | 0.2158 |
| VASP | r2scan+rvv10 | 600 | Li3P11 | 20.311 | 7 | −114.19666 | 0.034 | 0.0147 |
| VASP | r2scan+rvv10 | 600 | Li3P11 | 20.311 | 23 | −114.19929 | 0.030 | 0.0202 |
